# Thermal conductivity of the lattice: Sn2B2OF8, polymorph S2

The nominal charges in Sn2B2OF8 are Sn +2, B +3, O -2 and F -1.

Thermal conductivity of the lattice of polymorph S2, from three-phonon and isotope scattering in the learned potential (phono3py, relaxation times, with the terms between branches)
| T (K) | Mean over directions (W/(m K)) | Share from coherence between branches |
| --- | --- | --- |
| 100 | 0.977 | 12% |
| 200 | 0.676 | 31% |
| 300 | 0.606 | 45% |
| 600 | 0.595 | 68% |
| 900 | 0.624 | 78% |

At 300 K, in W/(m K)
| Mean | Error bar | Along a | Along b | Along c | Mean with 30 nm grains |
| --- | --- | --- | --- | --- | --- |
| 0.61 | ±0.17 | 0.639 | 0.718 | 0.435 | 0.562 |

Sources of the error bar of S2, added in quadrature
| Source | Arithmetic | Change (W/(m K)) |
| --- | --- | --- |
| Mesh, carried on to an endless one | (0.606 − 0.550)/(∛(216/90) − 1) | 0.165 |
| Range of the constants | 0.583 − 0.550 | 0.033 |

Diffusivity κ/C and effusivity √(κC) of S2, from the mean conductivity and the harmonic heat capacity
| T (K) | κ (W/(m K)) | C (MJ/(m³ K)) | Diffusivity (mm²/s) | Effusivity (W √s/(m² K)) |
| --- | --- | --- | --- | --- |
| 100 | 0.977 | 1.17 | 0.839 | 1070 |
| 300 | 0.606 | 2.18 | 0.278 | 1150 |
| 600 | 0.595 | 2.69 | 0.221 | 1260 |

The modes of S2 at 300 K, with medians weighted by the heat carried as particles
| Median frequency (THz) | Speed (km/s) | Lifetime (ps) | Mean free path (nm) |
| --- | --- | --- | --- |
| 1.2 | 1.50 | 1.7 | 2.1 |

Anharmonicity of S2
| T (K) | Width ÷ frequency, capped at 100%, mean by heat capacity | Heat capacity in overdamped modes | Anharmonic share of the rms force |
| --- | --- | --- | --- |
| 100 | 2.3% | 0.0% | 25% |
| 300 | 5.4% | 0.0% | 34% |
| 600 | 9.5% | 0.0% | 51% |

Limits and warnings
The bar is the mean's alone, and covers the mesh and the range of the third-order constants, but those constants weren't tested against DFT for S2. It doesn't cover the harmonic supercell's size, four-phonon scattering, the shift of frequencies with temperature or defects, which may matter more.
The formula for the coherence counts beating within one layer, chain or molecular unit as flow, even where no force joins that unit to the next. So it can overstate the conductivity across weak bonds, and with it the mean, which the bar doesn't cover.
With the force constants interpolated between the supercell's own wave vectors, S2 has imaginary modes down to 0.36i THz, which are left out of any sum that meets them. At q = (−1/10, 0, −1/10) in the conventional cell's reciprocal axes, interpolation gives 0.36i THz, and a supercell that holds that wave vector gives 0.28 THz. So that mode is an artefact of the interpolation. False softness tends to overstate the atoms' thermal motion, and makes other values that hang on the lowest modes less sure.
In S2 51% of the rms force at 600 K isn't harmonic, so its values at that temperature and above are rough.
For F in S2 40% of the rms force isn't harmonic at 300 K, so that element's motion is rough from there.
No separate long-range electric term is added to the phonons, so the splitting of longitudinal from transverse optical modes is missing at Γ and rough near it.
The values are for a perfect crystal, and assume that the phase survives at each temperature.

Wall time and hardware
The test of anharmonicity, the third-order constants and phono3py's three runs, in the learned potential, for S2 (26 atoms in the cell): 592 s on one H100 and 20 CPU cores, both shared with up to five other calculations.


